# A shear to the peak of the stress for F1-1: MnSn4HN3

Its self-consistent runs, the preliminary ones and those for corrections included. Energies and band edges depend on the cutoff and k-points, and different programs and functionals share no zero
| Program | Functional | Cutoff (eV) | Cell | Å³/atom | k-points | Energy (eV) | Pressure (GPa) | Largest force (eV/Å) |
| --- | --- | --- | --- | --- | --- | --- | --- | --- |
| Our DFT code | r2scan+rvv10 (spin) | 500 | Mn2Sn8N6H2 | 17.128 | 14 | −58439.71498 | −0.900 | 0.3361 |
| Our DFT code | r2scan+rvv10 (spin) | 500 | Mn2Sn8N6H2 | 17.018 | 45 | −58439.74294 | −0.001 | 0.0043 |
| Our DFT code | r2scan+rvv10 (spin) | 500 | Mn2Sn8N6H2 | 17.018 | 93 | −58439.74360 | 0.003 | 0.0088 |
| Our DFT code | r2scan+rvv10 (spin) | 500 | Mn2Sn8N6H2 | 17.018 | 78 | −58439.73984 | −0.020 | 0.0010 |
| Our DFT code | r2scan+rvv10 (spin) | 500 | Mn2Sn8N6H2 | 17.188 | 78 | −58439.73188 | −0.597 | 0.0014 |
| Our DFT code | r2scan+rvv10 (spin) | 500 | Mn2Sn8N6H2 | 17.188 | 78 | −58439.72373 | −0.720 | 0.0010 |
| Our DFT code | r2scan+rvv10 (spin) | 500 | Mn2Sn8N6H2 | 17.188 | 78 | −58439.73045 | −0.564 | 0.0008 |
| Our DFT code | r2scan+rvv10 (spin) | 500 | Mn2Sn8N6H2 | 17.016 | 78 | −58439.73992 | 0.001 | 0.0006 |
| Our DFT code | r2scan+rvv10 (spin) | 500 | Mn2Sn8N6H2 | 17.010 | 78 | −58439.67499 | 0.163 | 0.0006 |
| Our DFT code | r2scan+rvv10 (spin) | 500 | Mn2Sn8N6H2 | 17.064 | 78 | −58439.67611 | −0.019 | 0.0027 |
| Our DFT code | r2scan+rvv10 (spin) | 500 | Mn2Sn8N6H2 | 17.059 | 78 | −58439.67610 | −0.004 | 0.0014 |
| Our DFT code | r2scan+rvv10 (spin) | 500 | Mn2Sn8N6H2 | 17.115 | 78 | −58439.47552 | 0.360 | 0.0015 |
| Our DFT code | r2scan+rvv10 (spin) | 500 | Mn2Sn8N6H2 | 17.248 | 78 | −58439.48061 | −0.110 | 0.0018 |
| Our DFT code | r2scan+rvv10 (spin) | 500 | Mn2Sn8N6H2 | 17.219 | 78 | −58439.48046 | −0.006 | 0.0011 |
| Our DFT code | r2scan+rvv10 (spin) | 500 | Mn2Sn8N6H2 | 17.378 | 78 | −58439.20276 | 0.253 | 0.0011 |
| Our DFT code | r2scan+rvv10 (spin) | 500 | Mn2Sn8N6H2 | 17.437 | 78 | −58439.20275 | 0.026 | 0.0005 |
| Our DFT code | r2scan+rvv10 (spin) | 500 | Mn2Sn8N6H2 | 17.443 | 78 | −58439.20186 | −0.001 | 0.0017 |
| Our DFT code | r2scan+rvv10 (spin) | 500 | Mn2Sn8N6H2 | 17.668 | 78 | −58438.90981 | 0.028 | 0.0091 |
| Our DFT code | r2scan+rvv10 (spin) | 500 | Mn2Sn8N6H2 | 17.677 | 78 | −58438.91496 | −0.021 | 0.0092 |
| Our DFT code | r2scan+rvv10 (spin) | 500 | Mn2Sn8N6H2 | 17.670 | 78 | −58438.91793 | 0.022 | 0.0099 |
| Our DFT code | r2scan+rvv10 (spin) | 500 | Mn2Sn8N6H2 | 17.676 | 78 | −58438.91793 | −0.002 | 0.0047 |
| Our DFT code | r2scan+rvv10 (spin) | 500 | Mn2Sn8N6H2 | 17.331 | 78 | −58439.34882 | −0.026 | 0.0019 |
| Our DFT code | r2scan+rvv10 (spin) | 500 | Mn2Sn8N6H2 | 17.326 | 78 | −58439.34955 | −0.007 | 0.0020 |
| Our DFT code | r2scan+rvv10 (spin) | 500 | Mn2Sn8N6H2 | 17.560 | 78 | −58439.05197 | −0.006 | 0.0031 |
| Our DFT code | r2scan+rvv10 (spin) | 500 | Mn2Sn8N6H2 | 17.556 | 78 | −58439.05020 | 0.003 | 0.0074 |
| Our DFT code | r2scan+rvv10 (spin) | 500 | Mn2Sn8N6H2 | 17.385 | 78 | −58439.27714 | −0.007 | 0.0008 |
